# A search for the whole electrode reaction for F1-1: K3Na7Li8Si6O3F36

Its self-consistent runs, the preliminary ones and those for corrections included. Energies and band edges depend on the cutoff and k-points, and different programs and functionals share no zero
| Program | Functional | Cutoff (eV) | Cell | Å³/atom | k-points | Energy (eV) | Pressure (GPa) | Largest force (eV/Å) |
| --- | --- | --- | --- | --- | --- | --- | --- | --- |
| VASP | r2scan+rvv10 (spin) | 500 | Li1F1 | 8.176 | 20 | −13.27824 |  | 0.0000 |
| VASP | r2scan+rvv10 | 600 | Li1F1 | 7.865 | 16 | −13.28396 | 0.098 | 0.0000 |
| VASP | r2scan+rvv10 | 600 | Li1F1 | 7.865 | 56 | −13.28395 | −0.220 | 0.0000 |
| VASP | r2scan+rvv10 (spin) | 500 | Na1F1 | 12.387 | 16 | −12.08489 |  | 0.0000 |
| VASP | r2scan+rvv10 | 600 | Na1F1 | 11.807 | 10 | −12.09076 | −0.020 | 0.0000 |
| VASP | r2scan+rvv10 | 600 | Na1F1 | 11.807 | 35 | −12.09080 | 0.127 | 0.0000 |
| VASP | r2scan+rvv10 (spin) | 500 | Si3O6 | 12.652 | 13 | −88.07432 |  | 0.0494 |
| VASP | r2scan+rvv10 | 600 | Si3O6 | 12.206 | 7 | −88.09408 | −0.076 | 0.0245 |
| VASP | r2scan+rvv10 | 600 | Si3O6 | 12.206 | 27 | −88.09413 | −0.070 | 0.0245 |
| VASP | r2scan+rvv10 (spin) | 500 | K4Si2F12 | 13.793 | 8 | −145.88964 |  | 0.0927 |
| VASP | r2scan+rvv10 | 600 | K4Si2F12 | 13.277 | 6 | −145.90133 | 0.106 | 0.0074 |
| VASP | r2scan+rvv10 | 600 | K4Si2F12 | 13.277 | 21 | −145.90154 | 0.073 | 0.0069 |
| VASP | r2scan+rvv10 (spin) | 500 | Li2O1 | 7.961 | 16 | −19.90133 |  | 0.0000 |
| VASP | r2scan+rvv10 | 600 | Li2O1 | 7.968 | 10 | −19.90801 | 0.002 | 0.0000 |
| VASP | r2scan+rvv10 | 600 | Li2O1 | 7.968 | 35 | −19.90823 | 0.003 | 0.0000 |
| VASP | r2scan+rvv10 (spin) | 500 | Li30Si8 | 15.609 | 3 | −200.65384 |  | 0.0386 |
| VASP | r2scan+rvv10 | 600 | Li30Si8 | 15.679 | 4 | −200.87439 | 0.052 | 0.0097 |
| VASP | r2scan+rvv10 | 600 | Li30Si8 | 15.679 | 10 | −200.82317 | −0.058 | 0.0156 |
| VASP | r2scan+rvv10 (spin) | 500 | K1 | 78.046 | 8 | −8.09404 |  | 0.0000 |
| VASP | r2scan+rvv10 (spin) | 600 | K1 | 74.975 | 16 | −8.14688 | 0.007 | 0.0000 |
| VASP | r2scan+rvv10 (spin) | 600 | K1 | 75.106 | 16 | −8.14689 | 0.002 | 0.0000 |
| VASP | r2scan+rvv10 | 600 | K1 | 74.975 | 56 | −8.15328 | −0.002 | 0.0000 |
| VASP | r2scan+rvv10 (spin) | 500 | Na4 | 37.219 | 10 | −13.22443 |  | 0.0000 |
| VASP | r2scan+rvv10 | 600 | Na4 | 37.002 | 14 | −13.13524 | −0.003 | 0.0000 |
| VASP | r2scan+rvv10 | 600 | Na4 | 37.002 | 72 | −13.11468 | 0.024 | 0.0000 |
